# Phonons of Co in DFT: CoRe6Au

Calculated with VASP (r²SCAN+rVV10) and phonopy.

## The displacements

| Run | Atom | Displacement (Å) | Energy above the undisplaced cell (meV) | Restoring force over displacement (eV/Å²) | Electronic steps |
| --- | --- | --- | --- | --- | --- |
| 1 | Co 1 | −0.0024 0.0124 0.0155 | 1.77 | 8.948 | 32 |
| 2 | Co 22 | −0.0024 0.0124 0.0155 | 1.92 | 10.325 | 32 |
| 3 | Co 43 | −0.0024 0.0124 0.0155 | 1.78 | 8.952 | 33 |
| 4 | Co 22 | 0.0024 −0.0124 −0.0155 | 2.18 | 10.304 | 32 |
| 5 | Co 1 | 0.0024 −0.0124 −0.0155 | 1.78 | 9.002 | 33 |
| 6 | Co 43 | 0.0024 −0.0124 −0.0155 | 1.78 | 8.951 | 29 |

## The run that the report quotes

```
DAV:  26    -0.116889879825E+04   -0.49413E-04   -0.11831E-04 83265   0.111E-01    0.354E-02
DAV:  27    -0.116889890539E+04   -0.10714E-03   -0.47325E-05 75315   0.781E-02    0.201E-02
DAV:  28    -0.116889895329E+04   -0.47898E-04   -0.38633E-05 71820   0.682E-02    0.104E-02
DAV:  29    -0.116889892132E+04    0.31973E-04   -0.11237E-05 43305   0.390E-02    0.645E-03
DAV:  30    -0.116889893233E+04   -0.11011E-04   -0.28464E-06 27870   0.238E-02    0.506E-03
DAV:  31    -0.116889895021E+04   -0.17884E-04   -0.17228E-06 27735   0.191E-02    0.294E-03
DAV:  32    -0.116889895228E+04   -0.20683E-05   -0.17427E-06 27510   0.160E-02
   1 F= -.11688990E+04 E0= -.11687725E+04  d E =-.252921E+00  mag=   150.1470
```

```
  FREE ENERGIE OF THE ION-ELECTRON SYSTEM (eV)
  ---------------------------------------------------
  free  energy   TOTEN  =     -1168.89895228 eV

  energy  without entropy=    -1168.64603086  energy(sigma->0) =    -1168.77249157
 POSITION                                       TOTAL-FORCE (eV/Angst)
 -----------------------------------------------------------------------------------
      0.00000      0.00000      0.00000         0.000836      0.025690      0.031714
     -4.93482      8.54735      0.00000         0.000669      0.000182     -0.001691
     -2.46741      8.54735     -0.00000        -0.000756     -0.000426      0.001013
      0.00000      8.54735      0.00000         0.000238      0.000893     -0.000294
      2.46741      8.54735     -0.00000         0.000640     -0.001607      0.000108
     -1.23370     10.68419     -8.03158         0.000010     -0.000882     -0.001355
     -1.23370      2.13684      0.00000         0.007559     -0.007139      0.010888
     -4.93482      4.27368     -8.03158        -0.010331     -0.008945      0.013823
     -2.46741      4.27368     -8.03158         0.000722      0.001494      0.001059
      0.00000      4.27368     -8.03158         0.000467      0.000788     -0.000885
      2.46741      4.27368     -8.03158        -0.000633     -0.000240     -0.003455
     -2.46741      4.27368      0.00000        -0.001025     -0.000456     -0.000395
     -0.00000      4.27368      0.00000         0.000460     -0.000480     -0.001897
     -3.70111      6.41051     -8.03158         0.001379     -0.000200     -0.001524
     -1.23370      6.41051     -8.03158        -0.001132     -0.000412     -0.000020
      1.23370      6.41051     -8.03158        -0.000739      0.001191      0.000450
     -3.70111      6.41051     -0.00000        -0.001238      0.000573     -0.001344
     -1.23370      6.41051     -0.00000         0.000001      0.000289      0.000031
      1.23370      6.41051      0.00000         0.000671      0.000155      0.000330
     -2.46741      8.54735     -8.03158        -0.000220      0.000218      0.000393
     -0.00000      8.54735     -8.03158         0.000149     -0.000219     -0.001385
     -6.17091      3.57378     -6.00817         0.024673     -0.124149     -0.155563
     -3.70111      3.56140     -6.02369        -0.004970     -0.002148      0.008325
     -1.23371      3.56140     -6.02368        -0.002077      0.000417      0.006235
      1.23370      3.56140     -6.02369         0.000070     -0.000688      0.007258
      3.70111      3.56140     -6.02369         0.012634      0.017986      0.009031
     -1.23371     12.10875     -6.02368        -0.013682      0.024217      0.009301
     -1.23371      3.56140      2.00789        -0.015429      0.025809      0.008064
     -4.93482      5.69823     -6.02369         0.012640      0.019304      0.008746
     -2.46741      5.69824     -6.02369         0.000682     -0.000974      0.007454
     -0.00000      5.69824     -6.02368        -0.000789      0.000373      0.007004
      2.46741      5.69824     -6.02368        -0.005668     -0.000480      0.008100
     -2.46741      5.69824      2.00789        -0.001848      0.003872      0.007274
     -0.00000      5.69824      2.00789        -0.000215      0.000525      0.007679
     -3.70111      7.83507     -6.02368         0.002544      0.004319      0.006520
     -1.23371      7.83507     -6.02368        -0.001559      0.000760      0.009546
      1.23370      7.83507     -6.02369         0.000354     -0.002035      0.006841
     -3.70111      7.83507      2.00789         0.000870      0.000020      0.006853
     -1.23371      7.83507      2.00789        -0.000197      0.000916      0.009849
      1.23370      7.83507      2.00789         0.001446      0.002186      0.006425
     -2.46741      9.97191     -6.02368        -0.001128     -0.000270      0.006932
     -0.00000      9.97191     -6.02368        -0.002448      0.004039      0.007007
     -1.23370      6.41051    -12.04737         0.000840     -0.007341      0.006165
     -3.70111      2.13684     -4.01579         0.000630      0.000322     -0.002439
     -1.23370      2.13684     -4.01579         0.000455      0.000448     -0.000242
      1.23370      2.13684     -4.01579        -0.000329      0.000353     -0.000890
     -3.70111     10.68419     -4.01579        -0.000530     -0.000270     -0.001045
     -1.23370     10.68419     -4.01579         0.000986     -0.000082     -0.000662
      3.70111      6.41051     -4.01579        -0.023106      0.011189      0.030393
     -4.93482      4.27368     -4.01579         0.021193      0.008266      0.025140
     -2.46741      4.27368     -4.01579        -0.001159     -0.000672     -0.000879
     -0.00000      4.27368     -4.01579        -0.000458     -0.000747     -0.000024
      2.46741      4.27368     -4.01579        -0.000880      0.000831     -0.002053
      2.46741      8.54735     -4.01579         0.000037     -0.001344     -0.000288
     -6.16852      6.41051     -4.01579         0.000521     -0.002050     -0.004553
     -3.70111      6.41051     -4.01579        -0.000894     -0.000490      0.000501
     -1.23370      6.41051     -4.01579         0.000077      0.000417     -0.000605
      1.23370      6.41051     -4.01579         0.000824     -0.000935      0.000342
      1.23370     10.68419     -4.01579        -0.001149      0.000876     -0.001082
     -1.23370      6.41051      4.01579        -0.000709      0.001694     -0.000689
     -4.93482      8.54735     -4.01579         0.001716      0.001150     -0.001240
     -2.46741      8.54735     -4.01579        -0.000109     -0.000369     -0.000617
     -0.00000      8.54735     -4.01579        -0.000677      0.000858     -0.000212
      0.00000      7.12279    -10.03947        -0.000029      0.000133     -0.006027
     -2.46741      2.84912     -2.00789         0.001767     -0.000521     -0.002230
      0.00000      2.84912     -2.00789         0.001198     -0.000100     -0.005134
     -3.70111      4.98595    -10.03947        -0.001996      0.000165     -0.000749
     -1.23370      4.98595    -10.03947         0.000336     -0.000546     -0.004130
      1.23371      4.98595    -10.03947         0.000596     -0.001348     -0.003158
     -1.23370      9.25963    -10.03947         0.001148      0.000341     -0.004283
     -3.70111      4.98595     -2.00789         0.000922      0.001938     -0.002437
     -1.23370      4.98595     -2.00789         0.000729     -0.000397     -0.006535
      1.23371      4.98595     -2.00790        -0.001883     -0.002066     -0.002971
     -2.46741      7.12279    -10.03947        -0.000486     -0.000833     -0.005630
      3.70111      9.25963     -2.00790        -0.000061      0.003169      0.000876
     -4.93481      7.12279     -2.00789        -0.000958      0.001104     -0.000716
     -2.46741      7.12279     -2.00789        -0.000138     -0.000588     -0.008366
      0.00000      7.12279     -2.00790        -0.000308      0.000452     -0.007994
      2.46741      7.12279     -2.00790        -0.001461      0.001012     -0.002061
     -1.23370      0.71228     -2.00789         0.000081     -0.000534     -0.005716
     -6.16852      9.25963     -2.00789        -0.000647      0.000227     -0.005685
     -3.70111      9.25963     -2.00789        -0.001047     -0.000076     -0.004971
     -1.23370      9.25963     -2.00790         0.000938     -0.000157     -0.007490
      1.23371      9.25963     -2.00789         0.000388      0.002060     -0.004058
 -----------------------------------------------------------------------------------
    total drift:                                0.000953     -0.000031     -0.000556
```

## Frequencies at the wave vectors that the supercell holds, in THz

(0.048, −0.238, −0.333): 3.32 3.53 3.95 4.43 4.82 5.06 5.90 6.39 6.55 7.02 7.60 7.71

(0.333, 0.333, −0.333): 4.11 5.55 5.70 5.70 7.35 7.35 7.86 7.86 8.08 8.33 8.56 8.56

(−0.286, 0.429, −0.000): 4.28 4.57 4.88 5.63 5.89 6.09 6.41 7.62 7.65 7.92 8.33 8.40

(−0.381, −0.095, −0.333): 4.38 4.48 5.07 5.42 6.09 6.28 6.54 7.00 8.15 8.33 8.69 8.82
